# Thermal conductivity of the lattice: Rb3SrCaCdCl9, polymorph S1112

The DFT runs are in VASP (r²SCAN+rVV10).

The nominal charges in Rb3SrCaCdCl9 are Rb +1, Sr +2, Ca +2, Cd +2 and Cl -1.

Thermal conductivity of the lattice of polymorph S1112, from three-phonon and isotope scattering in the learned potential (phono3py, relaxation times, with the terms between branches)
| T (K) | Mean over directions (W/(m K)) | Share from coherence between branches |
| --- | --- | --- |
| 100 | 0.430 | 79% |
| 200 | 0.454 | 86% |
| 300 | 0.433 | 89% |
| 600 | 0.371 | 93% |
| 900 | 0.326 | 95% |

At 300 K, in W/(m K)
| Mean | Error bar | Along a | Along b | Along c | Mean with 30 nm grains |
| --- | --- | --- | --- | --- | --- |
| 0.433 | ±0.016 | 0.416 | 0.483 | 0.409 | 0.432 |

Sources of the error bar of S1112, added in quadrature
| Source | Arithmetic | Change (W/(m K)) |
| --- | --- | --- |
| Mesh, carried on to an endless one | (0.433 − 0.428)/(∛(75/32) − 1) | 0.015 |
| Range of the constants | 0.427 − 0.428 | −0.001 |
| The potential against DFT, in the particle part | 0.046 × (1.02²/0.99^3.5 − 1) | 0.004 |
| The potential against DFT, in the coherence | 0.387 × (1/√0.99 − 1) | 0.002 |

Diffusivity κ/C and effusivity √(κC) of S1112, from the mean conductivity and the harmonic heat capacity
| T (K) | κ (W/(m K)) | C (MJ/(m³ K)) | Diffusivity (mm²/s) | Effusivity (W √s/(m² K)) |
| --- | --- | --- | --- | --- |
| 100 | 0.430 | 1.06 | 0.406 | 680 |
| 300 | 0.433 | 1.35 | 0.322 | 760 |
| 600 | 0.371 | 1.39 | 0.268 | 720 |

The modes of S1112 at 300 K, with medians weighted by the heat carried as particles
| Median frequency (THz) | Speed (km/s) | Lifetime (ps) | Mean free path (nm) |
| --- | --- | --- | --- |
| 5.2 | 1.09 | 0.41 | 0.41 |

Anharmonicity of S1112
| T (K) | Width ÷ frequency, capped at 100%, mean by heat capacity | Heat capacity in overdamped modes | Anharmonic share of the rms force |
| --- | --- | --- | --- |
| 100 | 8.3% | 0.2% | 34% |
| 300 | 20.9% | 1.3% | 78% |
| 600 | 38.5% | 5.7% | 96% |

The potential's forces over r²SCAN+rVV10's, in a shaken cell of S1112
| Part | Ratio | Rms miss |
| --- | --- | --- |
| Harmonic | 0.99 | 4% |
| Anharmonic | 1.02 | 3% |

Limits and warnings
The bar is the mean's alone, and covers the mesh and the range of the third-order constants, and the potential's difference from DFT. It doesn't cover the harmonic supercell's size, four-phonon scattering, the shift of frequencies with temperature or defects, which may matter more.
In S1112 the modes' widths at 300 K average 21% of their frequencies, counting none as over 100%, and modes wider than their frequency hold 1.3% of the heat capacity. The theory takes the widths to be small, so the value is far rougher than its bar.
In S1112 78% of the rms force at 300 K isn't harmonic, so its values at that temperature and above are rough.
For Rb in S1112 60% of the rms force isn't harmonic at 100 K, so that element's motion is rough from there.
No separate long-range electric term is added to the phonons, so the splitting of longitudinal from transverse optical modes is missing at Γ and rough near it.
The values are for a perfect crystal, and assume that the phase survives at each temperature.

Wall time and hardware
The test of anharmonicity, the third-order constants and phono3py's three runs, in the learned potential, for S1112 (60 atoms in the cell): 2,267 s on one H100 and 20 CPU cores, both shared with up to five other calculations.
Three self-consistent points with forces in r²SCAN+rVV10 (VASP, without symmetry), for S1112 (60 atoms in the cell): 103 min on 60 CPU cores.






Further known sources of error: the Lorentzian lines, which overstate the terms between branches.